# A shear to the peak of the stress for S11: Lu3B8Sb5O24

Its self-consistent runs, the preliminary ones and those for corrections included. Energies and band edges depend on the cutoff and k-points, and different programs and functionals share no zero. A gap that is reported also takes in k-points off these meshes
| Program | Functional | Cutoff (eV) | Cell | Å³/atom | k-points | Energy (eV) | Band edges on its mesh (eV) | Pressure (GPa) | Largest force (eV/Å) |
| --- | --- | --- | --- | --- | --- | --- | --- | --- | --- |
| Our DFT code | r2scan+rvv10 | 500 | Lu3Sb5B8O24 | 11.877 | 14 | −91634.55394 | 7.6139 11.7328 | −0.002 | 0.0058 |
| Our DFT code | r2scan+rvv10 | 500 | Lu3Sb5B8O24 | 11.877 | 42 | −91634.55396 | 7.6107 11.7216 | −0.002 | 0.0058 |
| Our DFT code | r2scan+rvv10 | 500 | Lu3Sb5B8O24 | 11.877 | 19 | −91634.54111 | 7.5860 11.7100 | 0.079 | 0.0008 |
| Our DFT code | r2scan+rvv10 | 500 | Lu3Sb5B8O24 | 11.996 | 19 | −91634.53073 | 7.3917 11.5678 | −0.527 | 0.0012 |
| Our DFT code | r2scan+rvv10 | 500 | Lu3Sb5B8O24 | 11.996 | 19 | −91634.52414 | 7.4194 11.5412 | −0.728 | 0.0021 |
| Our DFT code | r2scan+rvv10 | 500 | Lu3Sb5B8O24 | 11.996 | 19 | −91634.53077 | 7.4075 11.5258 | −0.482 | 0.0018 |
| Our DFT code | r2scan+rvv10 | 500 | Lu3Sb5B8O24 | 11.877 | 19 | −91634.54121 | 7.5788 11.6994 | 0.047 | 0.0022 |
| Our DFT code | r2scan+rvv10 | 500 | Lu3Sb5B8O24 | 11.877 | 19 | −91634.53272 | 7.5840 11.7215 | 0.113 | 0.0010 |
| Our DFT code | r2scan+rvv10 | 500 | Lu3Sb5B8O24 | 11.884 | 19 | −91634.54359 | 7.5726 11.6962 | −0.001 | 0.0014 |
| Our DFT code | r2scan+rvv10 | 500 | Lu3Sb5B8O24 | 11.905 | 19 | −91634.39026 | 7.4936 11.5752 | 0.128 | 0.0011 |
| Our DFT code | r2scan+rvv10 | 500 | Lu3Sb5B8O24 | 11.941 | 19 | −91634.39188 | 7.4402 11.5243 | 0.007 | 0.0018 |
| Our DFT code | r2scan+rvv10 | 500 | Lu3Sb5B8O24 | 12.016 | 19 | −91633.94607 | 7.2738 11.3073 | 0.339 | 0.0016 |
| Our DFT code | r2scan+rvv10 | 500 | Lu3Sb5B8O24 | 12.100 | 19 | −91633.95434 | 7.1532 11.1955 | 0.058 | 0.0011 |
| Our DFT code | r2scan+rvv10 | 500 | Lu3Sb5B8O24 | 12.120 | 19 | −91633.95572 | 7.1231 11.1705 | 0.000 | 0.0016 |
| Our DFT code | r2scan+rvv10 | 500 | Lu3Sb5B8O24 | 12.301 | 19 | −91633.34459 | 6.8219 10.8898 | 0.201 | 0.0123 |
| Our DFT code | r2scan+rvv10 | 500 | Lu3Sb5B8O24 | 12.365 | 19 | −91633.35224 | 6.7312 10.8049 | 0.028 | 0.0076 |
| Our DFT code | r2scan+rvv10 | 500 | Lu3Sb5B8O24 | 12.386 | 19 | −91633.35617 | 6.6988 10.7781 | −0.014 | 0.0072 |
| Our DFT code | r2scan+rvv10 | 500 | Lu3Sb5B8O24 | 12.653 | 19 | −91632.67219 | 6.4012 10.4516 | −0.003 | 0.0051 |
| Our DFT code | r2scan+rvv10 | 500 | Lu3Sb5B8O24 | 12.670 | 19 | −91632.68152 | 6.3777 10.4312 | 0.007 | 0.0097 |
| Our DFT code | r2scan+rvv10 | 500 | Lu3Sb5B8O24 | 12.807 | 19 | −91632.78547 | 6.2562 10.3021 | 0.227 | 0.0056 |
| Our DFT code | r2scan+rvv10 | 500 | Lu3Sb5B8O24 | 12.989 | 19 | −91632.86843 | 6.1024 10.1556 | −0.019 | 0.0103 |
| Our DFT code | r2scan+rvv10 | 500 | Lu3Sb5B8O24 | 12.941 | 19 | −91632.87053 | 6.1248 10.1754 | 0.113 | 0.0111 |
| Our DFT code | r2scan+rvv10 | 500 | Lu3Sb5B8O24 | 12.973 | 19 | −91632.87809 | 6.0875 10.1412 | 0.062 | 0.0057 |
| Our DFT code | r2scan+rvv10 | 500 | Lu3Sb5B8O24 | 12.992 | 19 | −91632.88041 | 6.0670 10.1224 | 0.015 | 0.0038 |
| Our DFT code | r2scan+rvv10 | 500 | Lu3Sb5B8O24 | 12.253 | 19 | −91633.67031 | 6.9092 10.9642 | −0.023 | 0.0045 |
| Our DFT code | r2scan+rvv10 | 500 | Lu3Sb5B8O24 | 12.692 | 19 | −91633.07995 | 6.3577 10.4400 | 0.158 | 0.0118 |
| Our DFT code | r2scan+rvv10 | 500 | Lu3Sb5B8O24 | 12.826 | 19 | −91633.13331 | 6.2380 10.3204 | 0.043 | 0.0083 |
| Our DFT code | r2scan+rvv10 | 500 | Lu3Sb5B8O24 | 12.842 | 19 | −91633.13708 | 6.2203 10.3023 | 0.015 | 0.0026 |
| Our DFT code | r2scan+rvv10 | 500 | Lu3Sb5B8O24 | 12.843 | 19 | −91633.13682 | 6.2161 10.2984 | 0.004 | 0.0065 |
| Our DFT code | r2scan+rvv10 | 500 | Lu3Sb5B8O24 | 12.320 | 19 | −91633.51624 | 6.8032 10.8679 | −0.021 | 0.0029 |
| Our DFT code | r2scan+rvv10 | 500 | Lu3Sb5B8O24 | 12.453 | 19 | −91633.19102 | 6.6077 10.6912 | −0.013 | 0.0091 |
